# A search for the whole electrode reaction for F3-1: Na4MnSiPt2Pb4CSeF36

Its self-consistent runs, the preliminary ones and those for corrections included. Energies and band edges depend on the cutoff and k-points, and different programs and functionals share no zero
| Program | Functional | Cutoff (eV) | Cell | Å³/atom | k-points | Energy (eV) | Pressure (GPa) | Largest force (eV/Å) |
| --- | --- | --- | --- | --- | --- | --- | --- | --- |
| VASP | r2scan+rvv10 (spin) | 500 | C2F8 | 15.412 | 13 | −62.23795 |  | 0.0774 |
| VASP | r2scan+rvv10 | 600 | C2F8 | 11.809 | 9 | −62.41822 | −0.097 | 0.0255 |
| VASP | r2scan+rvv10 | 600 | C2F8 | 11.789 | 12 | −62.41856 | 0.085 | 0.0128 |
| VASP | r2scan+rvv10 | 600 | C2F8 | 11.789 | 57 | −62.41869 | −0.056 | 0.0126 |
| VASP | r2scan+rvv10 (spin) | 500 | Pb4F8 | 16.100 | 12 | −275.77993 |  | 0.0422 |
| VASP | r2scan+rvv10 | 600 | Pb4F8 | 15.566 | 9 | −275.79955 | 0.082 | 0.0083 |
| VASP | r2scan+rvv10 | 600 | Pb4F8 | 15.566 | 28 | −275.79921 | 0.017 | 0.0084 |
| VASP | r2scan+rvv10 (spin) | 500 | F12Mn2Na4 | 12.813 | 9 | −132.09667 |  | 0.0546 |
| VASP | r2scan+rvv10 (spin) | 600 | F12Mn2Na4 | 12.633 | 6 | −132.11144 | 0.012 | 0.0038 |
| VASP | r2scan+rvv10 | 500 | F12Mn2Na4 | 12.633 | 6 | −125.92114 |  | 0.1809 |
| VASP | r2scan+rvv10 (spin) | 500 | F12Mn2Na4 | 12.633 | 6 | −132.09822 |  | 0.0323 |
| VASP | r2scan+rvv10 (spin) | 500 | F12Mn2Na4 | 12.633 | 6 | −132.09770 |  | 0.0301 |
| VASP | r2scan+rvv10 (spin) | 500 | F24Mn4Na8 | 12.633 | 9 | −264.18797 |  | 0.0324 |
| VASP | r2scan+rvv10 (spin) | 500 | F12Mn2Na4 | 12.633 | 9 | −132.09672 |  | 0.0326 |
| VASP | r2scan+rvv10 (spin) | 600 | F12Mn2Na4 | 12.633 | 18 | −132.11116 | 0.102 | 0.0036 |
| VASP | r2scan+rvv10 (spin) | 500 | Pt1Pb1F6 | 13.181 | 12 | −139.65798 |  | 0.0287 |
| VASP | r2scan+rvv10 | 600 | Pt1Pb1F6 | 12.814 | 12 | −139.67131 | 0.007 | 0.0065 |
| VASP | r2scan+rvv10 | 600 | Pt1Pb1F6 | 12.814 | 46 | −139.67311 | −0.004 | 0.0064 |
| VASP | r2scan+rvv10 (spin) | 500 | Se4Pb4F24 | 14.896 | 7 | −414.54296 |  | 0.2742 |
| VASP | r2scan+rvv10 | 600 | Se4Pb4F24 | 14.107 | 5 | −414.62531 | 0.047 | 0.0155 |
| VASP | r2scan+rvv10 | 600 | Se4Pb4F24 | 14.107 | 20 | −414.62282 | −0.005 | 0.0150 |
| VASP | r2scan+rvv10 (spin) | 500 | Pb1Mn1F6 | 12.716 | 12 | −110.29624 |  | 0.0325 |
| VASP | r2scan+rvv10 (spin) | 600 | Pb1Mn1F6 | 12.463 | 12 | −110.31733 | −0.087 | 0.0268 |
| VASP | r2scan+rvv10 | 500 | Pb1Mn1F6 | 12.463 | 12 | −107.39823 |  | 0.0822 |
| VASP | r2scan+rvv10 (spin) | 500 | Pb1Mn1F6 | 12.463 | 12 | −110.30834 |  | 0.0230 |
| VASP | r2scan+rvv10 (spin) | 500 | Pb2Mn2F12 | 12.463 | 6 | −220.62034 |  | 0.0262 |
| VASP | r2scan+rvv10 (spin) | 500 | Pb2Mn2F12 | 12.463 | 14 | −220.61624 |  | 0.0215 |
| VASP | r2scan+rvv10 (spin) | 500 | Pb1Mn1F6 | 12.463 | 13 | −110.30546 |  | 0.0224 |
| VASP | r2scan+rvv10 (spin) | 600 | Pb1Mn1F6 | 12.463 | 38 | −110.31721 | −0.010 | 0.0267 |
| VASP | r2scan+rvv10 (spin) | 500 | Na6Pt3F18 | 14.117 | 6 | −286.09240 |  | 0.0504 |
| VASP | r2scan+rvv10 | 600 | Na6Pt3F18 | 13.855 | 3 | −286.05420 | −0.038 | 0.0093 |
| VASP | r2scan+rvv10 | 600 | Na6Pt3F18 | 13.855 | 14 | −286.05767 | −0.304 | 0.0066 |
| VASP | r2scan+rvv10 (spin) | 500 | Si1Pb1F6 | 12.097 | 12 | −106.62931 |  | 0.0433 |
| VASP | r2scan+rvv10 | 600 | Si1Pb1F6 | 11.846 | 12 | −106.63113 | 0.112 | 0.0025 |
| VASP | r2scan+rvv10 | 600 | Si1Pb1F6 | 11.846 | 38 | −106.63112 | 0.053 | 0.0035 |
| VASP | r2scan+rvv10 (spin) | 500 | Si8C8 | 10.349 | 7 | −153.65641 |  | 0.0228 |
| VASP | r2scan+rvv10 | 600 | Si8C8 | 10.296 | 5 | −153.57508 | 0.012 | 0.0018 |
| VASP | r2scan+rvv10 | 600 | Si8C8 | 10.296 | 28 | −153.70721 | −0.020 | 0.0181 |
| VASP | r2scan+rvv10 (spin) | 500 | Li1F1 | 8.176 | 20 | −13.27824 |  | 0.0000 |
| VASP | r2scan+rvv10 | 600 | Li1F1 | 7.865 | 16 | −13.28396 | 0.098 | 0.0000 |
| VASP | r2scan+rvv10 | 600 | Li1F1 | 7.865 | 56 | −13.28395 | −0.220 | 0.0000 |
| VASP | r2scan+rvv10 (spin) | 500 | Na1F1 | 12.387 | 16 | −12.08489 |  | 0.0000 |
| VASP | r2scan+rvv10 | 600 | Na1F1 | 11.807 | 10 | −12.09076 | −0.020 | 0.0000 |
| VASP | r2scan+rvv10 | 600 | Na1F1 | 11.807 | 35 | −12.09080 | 0.127 | 0.0000 |
| VASP | r2scan+rvv10 (spin) | 500 | Mn1Pt1 | 15.111 | 24 | −68.42146 |  | 0.0000 |
| VASP | r2scan+rvv10 (spin) | 600 | Mn1Pt1 | 14.830 | 70 | −68.44751 | −0.175 | 0.0000 |
| VASP | r2scan+rvv10 (spin) | 500 | Mn1Pt1 | 14.830 | 135 | −68.43189 |  | 0.0000 |
| VASP | r2scan+rvv10 (spin) | 500 | Mn1Pt1 | 14.830 | 135 | −68.43190 |  | 0.0000 |
| VASP | r2scan+rvv10 (spin) | 500 | Mn2Pt2 | 14.830 | 80 | −137.13005 |  | 0.0000 |
| VASP | r2scan+rvv10 (spin) | 500 | Mn1Pt1 | 14.830 | 144 | −68.43275 |  | 0.0000 |
| VASP | r2scan+rvv10 (spin) | 500 | Mn2Pt2 | 14.830 | 75 | −136.85805 |  | 0.0000 |
| VASP | r2scan+rvv10 (spin) | 500 | Mn2Pt2 | 14.830 | 75 | −137.01953 |  | 0.0000 |
| VASP | r2scan+rvv10 (spin) | 500 | Mn1Pt1 | 14.830 | 150 | −68.42798 |  | 0.0000 |
| VASP | r2scan+rvv10 (spin) | 500 | Mn2Pt2 | 14.830 | 128 | −136.69077 |  | 0.0000 |
| VASP | r2scan+rvv10 (spin) | 500 | Mn2Pt2 | 14.830 | 132 | −137.04478 |  | 0.0000 |
| VASP | r2scan+rvv10 (spin) | 500 | Mn1Pt1 | 14.830 | 144 | −68.43292 |  | 0.0000 |
| VASP | r2scan+rvv10 (spin) | 500 | Mn4Pt4 | 14.830 | 48 | −273.98981 |  | 0.1502 |
| VASP | r2scan+rvv10 (spin) | 500 | Mn1Pt1 | 14.830 | 165 | −68.43136 |  | 0.0000 |
| VASP | r2scan+rvv10 (spin) | 500 | Mn4Pt4 | 14.830 | 81 | −274.09221 |  | 0.0576 |
| VASP | r2scan+rvv10 (spin) | 500 | Mn1Pt1 | 14.830 | 160 | −68.43363 |  | 0.0000 |
| VASP | r2scan+rvv10 (spin) | 600 | Mn2Pt2 | 14.570 | 24 | −137.27330 | −0.109 | 0.0000 |
| VASP | r2scan+rvv10 (spin) | 600 | Mn2Pt2 | 14.560 | 24 | −137.27304 | 0.025 | 0.0000 |
| VASP | r2scan+rvv10 (spin) | 600 | Mn2Pt2 | 14.560 | 189 | −137.28345 | −0.243 | 0.0000 |
| VASP | r2scan+rvv10 (spin) | 500 | Mn1Pt1 | 14.560 | 144 | −68.35730 |  | 0.0000 |
| VASP | r2scan+rvv10 (spin) | 500 | Mn2Pt2 | 14.560 | 80 | −137.24513 |  | 0.0000 |
| VASP | r2scan+rvv10 (spin) | 500 | Mn2Pt2 | 14.560 | 84 | −136.84180 |  | 0.0000 |
| VASP | r2scan+rvv10 (spin) | 500 | Mn1Pt1 | 14.560 | 147 | −68.36066 |  | 0.0000 |
| VASP | r2scan+rvv10 (spin) | 500 | Mn2Pt2 | 14.560 | 84 | −137.08944 |  | 0.0000 |
| VASP | r2scan+rvv10 (spin) | 500 | Mn1Pt1 | 14.560 | 165 | −68.35999 |  | 0.0000 |
| VASP | r2scan+rvv10 (spin) | 500 | Na2Se1 | 26.007 | 8 | −24.50945 |  | 0.0000 |
| VASP | r2scan+rvv10 | 600 | Na2Se1 | 25.490 | 8 | −24.51309 | 0.007 | 0.0000 |
| VASP | r2scan+rvv10 | 600 | Na2Se1 | 25.490 | 20 | −24.51757 | 0.068 | 0.0000 |
| VASP | r2scan+rvv10 (spin) | 500 | Si1Pt2 | 15.466 | 18 | −113.09820 |  | 0.0000 |
| VASP | r2scan+rvv10 | 600 | Si1Pt2 | 15.345 | 27 | −113.07074 | 0.115 | 0.0000 |
| VASP | r2scan+rvv10 (spin) | 500 | Si1Pt2 | 15.345 | 59 | −113.06984 |  | 0.0000 |
| VASP | r2scan+rvv10 | 500 | Si1Pt2 | 15.345 | 59 | −113.06984 |  | 0.0000 |
| VASP | r2scan+rvv10 | 600 | Si1Pt2 | 15.345 | 219 | −113.08006 | −0.021 | 0.0000 |
| VASP | r2scan+rvv10 | 600 | Si1Pt2 | 15.321 | 219 | −113.08369 | −0.014 | 0.0000 |
| VASP | r2scan+rvv10 (spin) | 500 | C4 | 10.168 | 20 | −39.42158 |  | 0.0000 |
| VASP | r2scan+rvv10 | 600 | C4 | 8.722 | 16 | −39.52363 | −0.015 | 0.0000 |
| VASP | r2scan+rvv10 | 600 | C4 | 8.722 | 16 | −39.52438 | −0.013 | 0.0000 |
| VASP | r2scan+rvv10 | 600 | C4 | 8.722 | 57 | −39.49423 | 0.076 | 0.0000 |
| VASP | r2scan+rvv10 | 600 | C4 | 8.722 | 260 | −39.50168 | 0.064 | 0.0000 |
| VASP | r2scan+rvv10 (spin) | 500 | Pb1 | 31.203 | 10 | −55.53398 |  | 0.0000 |
| VASP | r2scan+rvv10 (spin) | 600 | Pb1 | 30.583 | 29 | −55.58910 | 0.134 | 0.0000 |
| VASP | r2scan+rvv10 (spin) | 600 | Pb1 | 30.583 | 29 | −55.58910 | 0.146 | 0.0000 |
| VASP | r2scan+rvv10 | 600 | Pb1 | 30.583 | 120 | −55.57497 | −0.130 | 0.0000 |
